# Thermal expansion and heat capacity: CuBPbBr7, polymorph S13

The nominal charges in CuBPbBr7 are Cu +2, B +3, Pb +2 and Br -1.

The phonons here are calculated in the learned interatomic potential that was used for the structure search.

## Polymorph S13

The structure (P1, 20 atoms) was taken from DFT and relaxed again in the learned potential, since phonons need a structure at rest in the forces that are used. Its volume went from 30.316 to 30.103 Å³ per atom, a change of −0.7%, and the furthest that an atom moved within the cell was 0.058 Å. The conventional cell is then a = 4.177, b = 6.089 and c = 23.962 Å, with α = 93.0°, β = 94.6° and γ = 96.8°.

The force constants come from moving each of the 20 atoms of the primitive cell by ±0.02 Å along three axes, in a supercell of 1440 atoms whose shortest repeat is 36.8 Å. On a mesh of 20×14×4 wave vectors, which avoids Γ, the frequencies reach 25.48 THz and average 4.69 THz. The lowest is 0.06 THz, so none is imaginary.

The harmonic modes give the following.

| T (K) | Heat capacity at a fixed cell (J/(K mol of atoms)) | Vibrational entropy (J/(K mol of atoms)) |
| --- | --- | --- |
| 50 | 13.21 | 11.94 |
| 100 | 18.45 | 23.00 |
| 150 | 20.63 | 30.95 |
| 200 | 21.76 | 37.05 |
| 250 | 22.48 | 41.99 |
| 300 | 22.99 | 46.14 |
| 350 | 23.37 | 49.71 |
| 400 | 23.65 | 52.85 |
| 450 | 23.87 | 55.65 |
| 500 | 24.04 | 58.18 |
| 600 | 24.28 | 62.58 |
| 700 | 24.44 | 66.34 |
| 800 | 24.55 | 69.61 |
| 900 | 24.62 | 72.50 |
| 1000 | 24.68 | 75.10 |

As a test, six supercells were drawn from the harmonic phonons' own distribution of displacements, with zero-point motion. This is the rms force that the harmonic constants miss in them, as a share of the whole, at the first of 100, 300 and 600 K where it passes 40%. The test's supercell is smaller than the phonons', and has harmonic constants of its own. A large share need not shift an element's mean frequency much.

| T (K) | All atoms of S13 | B | Cu | Br | Pb |
| --- | --- | --- | --- | --- | --- |
| 300 | 49% | 38% | 30% | 56% | 39% |

Polymorph S13's thermal expansion couldn't be calculated. To first order, warming to 300 K would strain it by 1.9% in the mean and 5.7% along one direction, and that theory is used only up to 1.7% and 3%. On the 20×14×4 mesh that gives the expansion, which can miss softer modes between its points, its lowest interpolated branch reaches 0.06 THz, and so soft a branch can make the strains from warming far too large. The potential has no spins, so magnetic order, its heat capacity and its coupling to the lattice are left out. In S13 49% of the rms force at 300 K isn't harmonic, so its values at that temperature and above are rough. No separate long-range electric term is added to the phonons, so the splitting of longitudinal from transverse optical modes is missing at Γ and rough near it. Values above room temperature assume that the phase survives.
